# A molecule's splitting by DFT for S32: TlAgAs3AuO9

Its self-consistent runs, the preliminary ones and those for corrections included. Energies and band edges depend on the cutoff and k-points, and different programs and functionals share no zero. A gap that is reported also takes in k-points off these meshes
| Program | Functional | Cutoff (eV) | Cell | Å³/atom | k-points | Energy (eV) | Band edges on its mesh (eV) | Pressure (GPa) | Largest force (eV/Å) |
| --- | --- | --- | --- | --- | --- | --- | --- | --- | --- |
| Our DFT code | r2scan | 500 | Tl2Ag2Au2As6O18 | 12.942 | 12 | −103858.35594 | 9.5015 11.1773 | 0.806 | 0.1272 |
| Our DFT code | r2scan | 500 | Tl2Ag2Au2As6O18 | 13.086 | 12 | −103858.37654 | 9.2816 10.9504 | −0.006 | 0.0087 |
| Our DFT code | r2scan | 500 | Tl2Ag2Au2As6O18 | 13.086 | 37 | −103858.37735 | 9.2642 10.9504 | −0.006 | 0.0089 |
| Our DFT code | r2scan | 500 | O36As12Tl4Au4Ag4 | 31.854 | 4 | −207711.90248 | −0.3692 1.9014 | −0.126 | 0.0100 |
| Our DFT code | r2scan | 500 | O1H2 | 650.000 | 1 | −600.36901 | −7.5530 −0.3188 | −0.000 | 0.0027 |
| Our DFT code | r2scan | 500 | O37As12Tl4Au4Ag4H2 | 30.337 | 4 | −208312.34714 | −0.1088 2.0960 | 0.153 | 0.8252 |
| Our DFT code | r2scan | 500 | O36As12Tl4Au4Ag4 | 31.854 | 4 | −207711.90249 | −0.3692 1.9013 | −0.126 | 0.0100 |
| Our DFT code | r2scan | 500 | O37As12Tl4Au4Ag4H2 | 30.337 | 4 | −208312.13244 | −0.1174 2.0097 | −0.016 | 0.6646 |
| Our DFT code | r2scan | 500 | O37As12Tl4Au4Ag4H2 | 30.337 | 4 | −208312.05822 | 0.0347 1.9845 | 0.099 | 0.6732 |
| Our DFT code | r2scan | 500 | O37As12Tl4Au4Ag4H2 | 30.337 | 4 | −208311.97348 | −0.1378 1.9492 | −0.163 | 0.7433 |
| Our DFT code | r2scan | 500 | O37As12Tl4Au4Ag4H2 | 30.337 | 4 | −208312.35855 | −0.1068 2.0952 | 0.141 | 0.8604 |
| Our DFT code | r2scan | 500 | O37As12Tl4Au4Ag4H2 | 30.337 | 4 | −208312.35817 | −0.1062 2.0908 | 0.129 | 0.8940 |
| Our DFT code | r2scan | 500 | O37As12Tl4Au4Ag4H2 | 30.337 | 4 | −208312.35954 | −0.1072 2.0912 | 0.127 | 0.8603 |
| Our DFT code | r2scan | 500 | O37As12Tl4Au4Ag4H2 | 30.337 | 4 | −208312.36363 | −0.0851 2.0897 | 0.110 | 0.8429 |
| Our DFT code | r2scan | 500 | O37As12Tl4Au4Ag4H2 | 30.337 | 4 | −208312.39774 | −0.0345 2.0906 | 0.127 | 0.8162 |
| Our DFT code | r2scan | 500 | O37As12Tl4Au4Ag4H2 | 30.337 | 4 | −208312.48720 | −0.0001 2.0873 | 0.115 | 0.8192 |
| Our DFT code | r2scan | 500 | O37As12Tl4Au4Ag4H2 | 30.337 | 4 | −208312.52735 | 0.0156 2.0788 | 0.063 | 0.8166 |
| Our DFT code | r2scan | 500 | O37As12Tl4Au4Ag4H2 | 30.337 | 4 | −208312.54926 | −0.0035 2.0907 | 0.083 | 0.8615 |
| Our DFT code | r2scan | 500 | O37As12Tl4Au4Ag4H2 | 30.337 | 4 | −208312.56341 | −0.0554 2.0724 | 0.057 | 0.8879 |
| Our DFT code | r2scan | 500 | O37As12Tl4Au4Ag4H2 | 30.337 | 4 | −208312.35610 | −0.3899 1.8829 | −0.144 | 0.2696 |
| Our DFT code | r2scan | 500 | O37As12Tl4Au4Ag4H2 | 30.337 | 4 | −208312.43527 | −0.3902 1.8233 | −0.150 | 0.2023 |
| Our DFT code | r2scan | 500 | O37As12Tl4Au4Ag4H2 | 30.337 | 4 | −208312.49823 | −0.3141 1.8516 | −0.117 | 0.2020 |
| Our DFT code | r2scan | 500 | O37As12Tl4Au4Ag4H2 | 30.337 | 4 | −208312.55926 | −0.3126 1.9778 | −0.115 | 0.1884 |
| Our DFT code | r2scan | 500 | O37As12Tl4Au4Ag4H2 | 30.337 | 4 | −208312.76477 | −0.1008 2.1866 | −0.193 | 0.2869 |
| Our DFT code | r2scan | 500 | O37As12Tl4Au4Ag4H2 | 30.337 | 4 | −208313.02789 | −0.0351 2.2553 | −0.130 | 0.2012 |
| Our DFT code | r2scan | 500 | O37As12Tl4Au4Ag4H2 | 30.337 | 4 | −208313.11925 | −0.1065 2.1798 | −0.098 | 0.1790 |
| Our DFT code | r2scan | 500 | O37As12Tl4Au4Ag4H2 | 30.337 | 4 | −208313.13532 | −0.2112 2.0369 | −0.043 | 0.2684 |
| Our DFT code | r2scan | 500 | O37As12Tl4Au4Ag4H2 | 30.337 | 4 | −208313.02418 | −0.3126 1.9367 | −0.002 | 0.2218 |
| Our DFT code | r2scan | 500 | O37As12Tl4Au4Ag4H2 | 30.337 | 4 | −208312.86035 | −0.3416 1.9348 | 0.058 | 0.4279 |
| Our DFT code | r2scan | 500 | O37As12Tl4Au4Ag4H2 | 30.337 | 4 | −208312.68786 | −0.2774 2.0327 | 0.148 | 0.5469 |
| Our DFT code | r2scan | 500 | O37As12Tl4Au4Ag4H2 | 30.337 | 4 | −208312.69527 | −0.2705 2.0396 | 0.213 | 0.4970 |
| Our DFT code | r2scan | 500 | O37As12Tl4Au4Ag4H2 | 30.337 | 4 | −208312.76840 | −0.2588 2.0606 | 0.208 | 0.6486 |
| Our DFT code | r2scan | 500 | O37As12Tl4Au4Ag4H2 | 30.337 | 4 | −208312.81432 | −0.2241 2.0945 | 0.200 | 0.6129 |
| Our DFT code | r2scan | 500 | O37As12Tl4Au4Ag4H2 | 30.337 | 4 | −208313.16395 | −0.1544 2.1113 | −0.071 | 0.1697 |
| Our DFT code | r2scan | 500 | O37As12Tl4Au4Ag4H2 | 30.337 | 4 | −208312.92587 | −0.1264 2.1481 | −0.112 | 0.1093 |
| Our DFT code | r2scan | 500 | O37As12Tl4Au4Ag4H2 | 30.337 | 4 | −208312.88340 | −0.2898 1.9877 | −0.102 | 0.2403 |
| Our DFT code | r2scan | 500 | O37As12Tl4Au4Ag4H2 | 30.337 | 4 | −208313.17436 | −0.1173 2.1555 | −0.083 | 0.1519 |
| Our DFT code | r2scan | 500 | O37As12Tl4Au4Ag4H2 | 30.337 | 4 | −208312.57467 | −0.0614 2.0780 | 0.037 | 0.9529 |
| Our DFT code | r2scan | 500 | O37As12Tl4Au4Ag4H2 | 30.337 | 7 | −208312.36332 | −0.1072 2.0908 | 0.126 | 0.8602 |
| Our DFT code | r2scan | 500 | O36As12Tl4Au4Ag4 | 31.854 | 7 | −207711.90792 | −0.3942 1.9299 | −0.127 | 0.0097 |
| Our DFT code | r2scan | 500 | O36As12Tl4Au4Ag4 | 31.854 | 4 | −207711.90181 | −0.3704 1.9022 | −0.121 | 0.0438 |
| Our DFT code | r2scan | 500 | O37As12Tl4Au4Ag4H2 | 30.337 | 7 | −208313.17947 | −0.1462 2.1955 | −0.084 | 0.1522 |
| Our DFT code | r2scan | 500 | O37As12Tl4Au4Ag4H2 | 30.337 | 7 | −208312.57843 | −0.0690 2.0777 | 0.036 | 0.9528 |
